# The study of a defect in HSE06 for S1: ZrBClO3

Its self-consistent runs, the preliminary ones and those for corrections included. Energies and band edges depend on the cutoff and k-points, and different programs and functionals share no zero. A gap that is reported also takes in k-points off these meshes
| Program | Functional | Cutoff (eV) | Cell | Å³/atom | k-points | Energy (eV) | Band edges on its mesh (eV) | Pressure (GPa) | Largest force (eV/Å) |
| --- | --- | --- | --- | --- | --- | --- | --- | --- | --- |
| Our DFT code | r2scan+rvv10 | 500 | Zr4B4O12Cl4 | 14.894 | 12 | −28589.42952 | 3.8818 8.1575 | 0.048 | 0.1000 |
| Our DFT code | r2scan+rvv10 | 500 | Zr4B4O12Cl4 | 14.870 | 12 | −28589.43051 | 3.9004 8.1820 | 0.001 | 0.0041 |
| Our DFT code | r2scan+rvv10 | 500 | Zr4B4O12Cl4 | 14.870 | 30 | −28589.43048 | 3.9004 8.1887 | 0.001 | 0.0041 |
| Our DFT code | r2scan (the frozen core as stored) | 500 | Zr4B4O12Cl4 | 14.870 | 12 | −28601.87311 | 3.9050 8.2007 | 0.784 | 0.0493 |
| Our DFT code | r2scan (the frozen core as stored) | 500 | Zr4B4O12Cl4 | 14.870 | 30 | −28601.87307 | 3.9050 8.2069 | 0.784 | 0.0493 |
| Our DFT code | r2scan (the frozen core as stored) | 500 | Zr4B4O12Cl4 | 14.870 | 30 | −28601.87307 | 3.9050 8.2069 |  |  |
| Our DFT code | hse06 (the frozen core as stored) | 500 | Zr4B4O12Cl4 | 14.870 | 8 | −28531.77750 | 3.2126 8.5750 |  |  |
| Our DFT code | r2scan (the frozen core as stored) | 500 | Zr4B4O12Cl4 | 14.870 | 16 | −28601.87308 | 3.9050 8.2007 | 0.784 | 0.0493 |
| VASP | r2scan | 420 | Zr4B4O12Cl4 | 14.870 | 16 | −286.31149 |  | −0.588 | 0.0929 |
| VASP | r2scan+rvv10 | 420 | Zr4B4O12Cl4 | 14.870 | 16 | −281.97720 |  | −1.395 | 0.0978 |
| Our DFT code | r2scan | 500 | Zr4B4O12Cl4 | 14.870 | 12 | −28601.85475 | 3.9094 8.2044 | 0.851 | 0.0391 |
| Our DFT code | r2scan | 500 | Zr4B4O12Cl4 | 14.870 | 30 | −28601.85471 | 3.9094 8.2106 | 0.851 | 0.0391 |
| Our DFT code | r2scan | 500 | Zr4B4O12Cl4 | 14.870 | 12 | −28601.85475 | 3.9094 8.2044 |  |  |
| Our DFT code | r2scan | 500 | Zr4B4O12Cl4 | 14.870 | 19 | −28601.85475 | 3.9094 8.2043 |  |  |

Its other runs
| Program | Run | Functional | Cutoff or basis | Atoms | k-mesh | Charge | Energy (eV) | Levels round the gap (eV) |
| --- | --- | --- | --- | --- | --- | --- | --- | --- |
| VASP | supercell | pbesol | 420 eV | 48 | one point |  | −399.40312 | 1.258 1.422 5.373 5.478 |
| VASP | supercell | pbesol | 420 eV | 48 | one point | +1 | −399.66094 | 1.313 1.434 5.027 5.342 |
| VASP | supercell | pbesol | 420 eV | 48 | one point | +1 | −399.48047 | 1.245 1.436 5.302 5.398 |
| VASP | supercell | pbesol | 420 eV | 48 | one point | -1 | −389.13950 | 1.423 5.352 5.536 5.565 |
| VASP | supercell | pbesol | 420 eV | 48 | one point | -1 | −389.25792 | 1.692 4.034 5.343 5.408 |
| VASP | supercell | pbesol | 420 eV | 48 | one point | -1 | −389.07022 | 1.435 5.372 5.499 5.556 |
| VASP | supercell | pbesol | 420 eV | 48 | one point | -1 | −389.13565 | 1.427 5.347 5.531 5.566 |
| VASP | supercell | pbesol | 420 eV | 48 | one point | -3 | −378.05872 | 5.298 5.569 5.798 5.832 |
| VASP | supercell | pbesol | 420 eV | 48 | one point | -3 | −378.39767 | 3.931 5.502 5.585 5.736 |
| VASP | supercell | pbesol | 420 eV | 48 | one point | -3 | −377.95843 | 5.402 5.611 5.807 5.840 |
| VASP | supercell | pbesol | 420 eV | 48 | one point | -3 | −377.96036 | 5.391 5.603 5.806 5.838 |
| VASP | supercell | pbesol | 420 eV | 48 | one point | +1 | −399.66178 | 1.314 1.440 4.986 5.344 |
| VASP | supercell | pbesol | 420 eV | 48 | one point | -2 | −383.92363 | 3.952 5.329 5.408 5.501; 1.655 3.957 5.548 5.643 |
| VASP | supercell | pbesol | 420 eV | 48 | one point | -2 | −383.93143 | 3.951 5.307 5.442 5.493; 1.673 3.955 5.524 5.577 |
| VASP | supercell | pbesol | 420 eV | 48 | one point |  | −394.57691 | 1.423 5.117 5.429 5.501; 1.303 1.422 5.436 5.553 |
| VASP | supercell | pbesol | 420 eV | 48 | one point |  | −394.54424 | 1.431 5.144 5.399 5.513; 1.296 1.430 5.436 5.531 |
| VASP | supercell | pbesol | 420 eV | 48 | one point |  | −394.57632 | 1.422 5.121 5.432 5.502; 1.310 1.421 5.436 5.548 |
| VASP | supercell | r2scan+rvv10 | 420 eV | 48 | one point |  | −563.95045 | 0.976 1.135 5.570 5.679 |
| VASP | supercell | r2scan+rvv10 | 420 eV | 48 | one point | +1 | −564.58718 | 1.037 1.149 5.133 5.534 |
| VASP | supercell | r2scan+rvv10 | 420 eV | 48 | one point | -1 | −554.00831 | 1.434 3.889 5.536 5.617 |
| VASP | supercell | r2scan+rvv10 | 420 eV | 48 | one point | -2 | −548.53965 | 3.794 5.391 5.587 5.628; 1.392 3.797 5.689 5.751 |
| VASP | supercell | r2scan+rvv10 | 420 eV | 48 | one point |  | −559.49184 | 1.145 5.089 5.555 5.678; 1.029 1.144 5.584 5.710 |
| VASP | supercell | pbesol | 420 eV | 48 | one point |  | −399.39626 | 1.267 1.427 5.383 5.476 |
| VASP | supercell | hse06 | 420 eV | 48 | one point | +1 | −462.77640 | 0.378 0.474 5.541 5.929 |
| VASP | supercell | hse06 | 420 eV | 48 | one point |  | −462.92068 | 0.303 0.442 5.971 6.082 |
| VASP | supercell | hse06 | 420 eV | 48 | one point |  | −457.67989 | 0.477 4.673 5.911 6.073; 0.349 0.475 5.915 6.086 |
| VASP | supercell | hse06 | 420 eV | 48 | one point | -1 | −451.94554 | 0.820 3.505 5.931 6.018 |
| VASP | supercell | hse06 | 420 eV | 48 | one point | -2 | −446.29196 | 3.408 5.314 5.880 5.958; 0.772 3.409 5.997 6.059 |
